# A shear to the peak of the stress for S44: KSe5Br3N4O3

Its self-consistent runs, the preliminary ones and those for corrections included. Energies and band edges depend on the cutoff and k-points, and different programs and functionals share no zero. A gap that is reported also takes in k-points off these meshes
| Program | Functional | Cutoff (eV) | Cell | Å³/atom | k-points | Energy (eV) | Band edges on its mesh (eV) | Pressure (GPa) | Largest force (eV/Å) |
| --- | --- | --- | --- | --- | --- | --- | --- | --- | --- |
| Our DFT code | r2scan+rvv10 | 500 | K2N8Se10Br6O6 | 25.489 | 7 | −81084.72332 | 2.3540 3.7709 | 0.000 | 0.0011 |
| Our DFT code | r2scan+rvv10 | 500 | K2N8Se10Br6O6 | 25.489 | 31 | −81084.72351 | 2.3565 3.7662 | 0.000 | 0.0013 |
| Our DFT code | r2scan+rvv10 | 500 | K2N8Se10Br6O6 | 25.489 | 13 | −81084.72256 | 2.3533 3.7696 | 0.009 | 0.0010 |
| Our DFT code | r2scan+rvv10 | 500 | K2N8Se10Br6O6 | 25.744 | 13 | −81084.71880 | 2.2571 3.6902 | −0.078 | 0.0010 |
| Our DFT code | r2scan+rvv10 | 500 | K2N8Se10Br6O6 | 25.744 | 13 | −81084.71918 | 2.2577 3.6961 | −0.074 | 0.0012 |
| Our DFT code | r2scan+rvv10 | 500 | K2N8Se10Br6O6 | 25.744 | 13 | −81084.72135 | 2.2676 3.6919 | −0.053 | 0.0012 |
| Our DFT code | r2scan+rvv10 | 500 | K2N8Se10Br6O6 | 25.489 | 13 | −81084.72172 | 2.3472 3.7604 | 0.016 | 0.0019 |
| Our DFT code | r2scan+rvv10 | 500 | K2N8Se10Br6O6 | 25.489 | 13 | −81084.72231 | 2.3548 3.7678 | 0.007 | 0.0010 |
| Our DFT code | r2scan+rvv10 | 500 | K2N8Se10Br6O6 | 25.538 | 13 | −81084.72277 | 2.3372 3.7526 | −0.001 | 0.0007 |
| Our DFT code | r2scan+rvv10 | 500 | K2N8Se10Br6O6 | 25.683 | 13 | −81084.71371 | 2.2917 3.6972 | 0.004 | 0.0010 |
| Our DFT code | r2scan+rvv10 | 500 | K2N8Se10Br6O6 | 25.684 | 13 | −81084.71378 | 2.2899 3.6969 | 0.000 | 0.0016 |
| Our DFT code | r2scan+rvv10 | 500 | K2N8Se10Br6O6 | 25.879 | 13 | −81084.69017 | 2.2304 3.6257 | 0.006 | 0.0011 |
| Our DFT code | r2scan+rvv10 | 500 | K2N8Se10Br6O6 | 25.879 | 13 | −81084.69060 | 2.2259 3.6257 | −0.001 | 0.0020 |
| Our DFT code | r2scan+rvv10 | 500 | K2N8Se10Br6O6 | 26.073 | 13 | −81084.65827 | 2.1694 3.5581 | −0.001 | 0.0009 |
| Our DFT code | r2scan+rvv10 | 500 | K2N8Se10Br6O6 | 26.077 | 13 | −81084.65826 | 2.1720 3.5594 | −0.001 | 0.0011 |
| Our DFT code | r2scan+rvv10 | 500 | K2N8Se10Br6O6 | 26.275 | 13 | −81084.60649 | 2.1253 3.4993 | 0.003 | 0.0006 |
| Our DFT code | r2scan+rvv10 | 500 | K2N8Se10Br6O6 | 26.284 | 13 | −81084.61087 | 2.1125 3.4979 | −0.022 | 0.0005 |
| Our DFT code | r2scan+rvv10 | 500 | K2N8Se10Br6O6 | 26.211 | 13 | −81084.61117 | 2.1366 3.5230 | −0.007 | 0.0012 |
| Our DFT code | r2scan+rvv10 | 500 | K2N8Se10Br6O6 | 26.170 | 13 | −81084.61119 | 2.1502 3.5378 | 0.000 | 0.0012 |
| Our DFT code | r2scan+rvv10 | 500 | K2N8Se10Br6O6 | 26.263 | 13 | −81084.54961 | 2.1222 3.5216 | 0.022 | 0.0024 |
| Our DFT code | r2scan+rvv10 | 500 | K2N8Se10Br6O6 | 26.328 | 13 | −81084.55064 | 2.0967 3.5039 | 0.003 | 0.0013 |
| Our DFT code | r2scan+rvv10 | 500 | K2N8Se10Br6O6 | 26.350 | 13 | −81084.55052 | 2.0894 3.5002 | −0.001 | 0.0015 |
| Our DFT code | r2scan+rvv10 | 500 | K2N8Se10Br6O6 | 26.359 | 13 | −81084.55029 | 2.0877 3.4993 | −0.001 | 0.0014 |
| Our DFT code | r2scan+rvv10 | 500 | K2N8Se10Br6O6 | 26.550 | 13 | −81084.53729 | 2.0013 3.4307 | −0.039 | 0.0004 |
| Our DFT code | r2scan+rvv10 | 500 | K2N8Se10Br6O6 | 26.362 | 13 | −81084.54474 | 2.0550 3.5024 | −0.019 | 0.0009 |
| Our DFT code | r2scan+rvv10 | 500 | K2N8Se10Br6O6 | 26.152 | 13 | −81084.58679 | 2.1250 3.5862 | 0.004 | 0.0002 |
| Our DFT code | r2scan+rvv10 | 500 | K2N8Se10Br6O6 | 26.121 | 13 | −81084.59090 | 2.1314 3.6031 | 0.013 | 0.0008 |
| Our DFT code | r2scan+rvv10 | 500 | K2N8Se10Br6O6 | 26.164 | 13 | −81084.59615 | 2.1112 3.5968 | 0.015 | 0.0014 |
| Our DFT code | r2scan+rvv10 | 500 | K2N8Se10Br6O6 | 26.227 | 13 | −81084.59841 | 2.0838 3.5850 | −0.008 | 0.0018 |
| Our DFT code | r2scan+rvv10 | 500 | K2N8Se10Br6O6 | 26.182 | 13 | −81084.59892 | 2.0962 3.5970 | −0.004 | 0.0017 |
| Our DFT code | r2scan+rvv10 | 500 | K2N8Se10Br6O6 | 26.128 | 13 | −81084.59929 | 2.1115 3.6201 | 0.001 | 0.0008 |
| Our DFT code | r2scan+rvv10 | 500 | K2N8Se10Br6O6 | 26.061 | 13 | −81084.59996 | 2.1266 3.6521 | −0.003 | 0.0005 |
| Our DFT code | r2scan+rvv10 | 500 | K2N8Se10Br6O6 | 25.788 | 13 | −81084.59678 | 2.2007 3.7608 | −0.016 | 0.0015 |
| Our DFT code | r2scan+rvv10 | 500 | K2N8Se10Br6O6 | 25.961 | 13 | −81084.60117 | 2.1540 3.6934 | −0.004 | 0.0007 |
| Our DFT code | r2scan+rvv10 | 500 | K2N8Se10Br6O6 | 25.869 | 13 | −81084.60206 | 2.1801 3.7299 | −0.002 | 0.0017 |
| Our DFT code | r2scan+rvv10 | 500 | K2N8Se10Br6O6 | 25.759 | 13 | −81084.60218 | 2.2110 3.7728 | 0.003 | 0.0020 |
| Our DFT code | r2scan+rvv10 | 500 | K2N8Se10Br6O6 | 26.265 | 13 | −81084.58197 | 2.1191 3.5161 | −0.001 | 0.0009 |
| Our DFT code | r2scan+rvv10 | 500 | K2N8Se10Br6O6 | 26.273 | 13 | −81084.58240 | 2.1149 3.5118 | −0.002 | 0.0016 |
| Our DFT code | r2scan+rvv10 | 500 | K2N8Se10Br6O6 | 26.267 | 13 | −81084.58253 | 2.1160 3.5127 | −0.000 | 0.0016 |
| Our DFT code | r2scan+rvv10 | 500 | K2N8Se10Br6O6 | 26.454 | 13 | −81084.55599 | 2.0240 3.4585 | −0.029 | 0.0006 |
| Our DFT code | r2scan+rvv10 | 500 | K2N8Se10Br6O6 | 26.277 | 13 | −81084.56447 | 2.0740 3.5268 | −0.016 | 0.0023 |
| Our DFT code | r2scan+rvv10 | 500 | K2N8Se10Br6O6 | 26.031 | 13 | −81084.56697 | 2.1452 3.6187 | 0.010 | 0.0012 |
| Our DFT code | r2scan+rvv10 | 500 | K2N8Se10Br6O6 | 25.879 | 13 | −81084.56814 | 2.1972 3.6634 | 0.016 | 0.0003 |
| Our DFT code | r2scan+rvv10 | 500 | K2N8Se10Br6O6 | 25.879 | 13 | −81084.58191 | 2.2222 3.6850 | −0.000 | 0.0016 |
| Our DFT code | r2scan+rvv10 | 500 | K2N8Se10Br6O6 | 25.583 | 13 | −81084.59780 | 2.3037 3.8258 | −0.032 | 0.0015 |
| Our DFT code | r2scan+rvv10 | 500 | K2N8Se10Br6O6 | 25.221 | 13 | −81084.61543 | 2.4209 3.9809 | −0.032 | 0.0018 |
| Our DFT code | r2scan+rvv10 | 500 | K2N8Se10Br6O6 | 24.851 | 13 | −81084.61536 | 2.5751 4.1369 | 0.052 | 0.0011 |
| Our DFT code | r2scan+rvv10 | 500 | K2N8Se10Br6O6 | 25.148 | 13 | −81084.62374 | 2.4623 4.0126 | −0.045 | 0.0013 |
| Our DFT code | r2scan+rvv10 | 500 | K2N8Se10Br6O6 | 25.091 | 13 | −81084.62641 | 2.4899 4.0190 | −0.034 | 0.0016 |
| Our DFT code | r2scan+rvv10 | 500 | K2N8Se10Br6O6 | 24.946 | 13 | −81084.62694 | 2.5493 4.0547 | 0.011 | 0.0019 |
| Our DFT code | r2scan+rvv10 | 500 | K2N8Se10Br6O6 | 24.987 | 13 | −81084.62718 | 2.5338 4.0445 | −0.003 | 0.0013 |
| Our DFT code | r2scan+rvv10 | 500 | K2N8Se10Br6O6 | 26.313 | 13 | −81084.56647 | 2.1032 3.5048 | −0.001 | 0.0022 |
| Our DFT code | r2scan+rvv10 | 500 | K2N8Se10Br6O6 | 26.307 | 13 | −81084.56667 | 2.1040 3.5056 | −0.000 | 0.0018 |
| Our DFT code | r2scan+rvv10 | 500 | K2N8Se10Br6O6 | 26.405 | 13 | −81084.53544 | 2.0710 3.4944 | −0.001 | 0.0010 |
| Our DFT code | r2scan+rvv10 | 500 | K2N8Se10Br6O6 | 26.423 | 13 | −81084.53563 | 2.0666 3.4944 | 0.002 | 0.0013 |
| Our DFT code | r2scan+rvv10 | 500 | K2N8Se10Br6O6 | 26.447 | 13 | −81084.53545 | 2.0603 3.4892 | 0.001 | 0.0012 |
